# Phonons of V2Cu3O8 in DFT: Y2V4Cu3O16

Calculated with VASP (r²SCAN+rVV10) and phonopy.

## The displacements

| Run | Atom | Displacement (Å) | Energy above the undisplaced cell (meV) | Restoring force over displacement (eV/Å²) | Electronic steps |
| --- | --- | --- | --- | --- | --- |
| 1 | O 1 | −0.0111 0.0000 −0.0166 | 1.44 | 7.846 | 23 |
| 2 | O 1 | 0.0000 −0.0200 0.0000 | 3.07 | 15.175 | 23 |
| 3 | O 1 | −0.0165 0.0000 0.0114 | 4.26 | 19.820 | 23 |
| 4 | O 3 | −0.0111 0.0000 −0.0166 | 2.51 | 10.380 | 23 |
| 5 | O 3 | 0.0000 −0.0200 0.0000 | 4.27 | 19.086 | 23 |
| 6 | O 3 | −0.0165 0.0000 0.0114 | 3.76 | 17.582 | 23 |
| 7 | O 5 | −0.0111 0.0000 −0.0166 | 3.39 | 17.417 | 23 |
| 8 | O 5 | 0.0000 −0.0200 0.0000 | 2.38 | 10.900 | 23 |
| 9 | O 5 | −0.0165 0.0000 0.0114 | 3.58 | 16.424 | 23 |
| 10 | O 9 | −0.0111 0.0000 −0.0166 | 2.33 | 11.136 | 23 |
| 11 | O 9 | 0.0000 −0.0200 0.0000 | 4.02 | 19.487 | 23 |
| 12 | O 9 | −0.0165 0.0000 0.0114 | 2.40 | 11.210 | 23 |
| 13 | V 33 | −0.0111 0.0000 −0.0166 | 9.56 | 44.069 | 23 |
| 14 | V 33 | 0.0000 −0.0200 0.0000 | 9.25 | 43.374 | 23 |
| 15 | V 33 | −0.0165 0.0000 0.0114 | 9.57 | 45.310 | 23 |
| 16 | Cu 41 | −0.0111 0.0000 −0.0166 | 1.59 | 4.711 | 23 |
| 17 | Cu 41 | 0.0000 −0.0200 0.0000 | 2.88 | 15.863 | 23 |
| 18 | Cu 41 | −0.0165 0.0000 0.0114 | 3.65 | 16.137 | 23 |
| 19 | Cu 43 | −0.0111 0.0000 −0.0166 | 0.90 | 2.963 | 23 |
| 20 | Cu 43 | 0.0000 −0.0200 0.0000 | 4.53 | 20.826 | 23 |
| 21 | Cu 43 | −0.0165 0.0000 0.0114 | 3.31 | 15.197 | 23 |
| 22 | O 1 | 0.0111 0.0000 0.0166 | 2.39 | 7.737 | 23 |
| 23 | O 1 | 0.0000 0.0200 0.0000 | 3.81 | 15.609 | 23 |
| 24 | O 1 | 0.0165 0.0000 −0.0114 | 4.34 | 19.646 | 23 |
| 25 | O 3 | 0.0111 0.0000 0.0166 | 2.37 | 10.440 | 23 |
| 26 | O 3 | 0.0000 0.0200 0.0000 | 4.19 | 19.673 | 23 |
| 27 | O 3 | 0.0165 0.0000 −0.0114 | 3.83 | 16.796 | 23 |
| 28 | O 5 | 0.0111 0.0000 0.0166 | 4.10 | 16.472 | 23 |
| 29 | O 5 | 0.0000 0.0200 0.0000 | 2.73 | 11.131 | 23 |
| 30 | O 5 | 0.0165 0.0000 −0.0114 | 3.89 | 17.339 | 23 |
| 31 | O 9 | 0.0111 0.0000 0.0166 | 2.75 | 10.708 | 23 |
| 32 | O 9 | 0.0000 0.0200 0.0000 | 4.62 | 20.120 | 23 |
| 33 | O 9 | 0.0165 0.0000 −0.0114 | 2.94 | 11.917 | 23 |
| 34 | V 33 | 0.0111 0.0000 0.0166 | 8.72 | 43.780 | 23 |
| 35 | V 33 | 0.0000 0.0200 0.0000 | 8.80 | 43.178 | 23 |
| 36 | V 33 | 0.0165 0.0000 −0.0114 | 9.21 | 45.048 | 23 |
| 37 | Cu 41 | 0.0111 0.0000 0.0166 | 1.23 | 5.548 | 23 |
| 38 | Cu 41 | 0.0000 0.0200 0.0000 | 4.55 | 17.209 | 23 |
| 39 | Cu 41 | 0.0165 0.0000 −0.0114 | 3.55 | 16.666 | 23 |
| 40 | Cu 43 | 0.0111 0.0000 0.0166 | 0.90 | 2.964 | 23 |
| 41 | Cu 43 | 0.0000 0.0200 0.0000 | 4.53 | 20.826 | 23 |
| 42 | Cu 43 | 0.0165 0.0000 −0.0114 | 3.31 | 15.195 | 23 |

## The run that the report quotes

```
DAV:  17    -0.528380779684E+03    0.40643E-02   -0.15443E-02 16216   0.163E+00    0.428E-01
DAV:  18    -0.528380626089E+03    0.15360E-03   -0.34947E-03 16600   0.510E-01    0.219E-01
DAV:  19    -0.528380564298E+03    0.61791E-04   -0.41505E-04 16880   0.188E-01    0.134E-01
DAV:  20    -0.528380538302E+03    0.25996E-04   -0.32737E-04 15888   0.888E-02    0.818E-02
DAV:  21    -0.528380486949E+03    0.51353E-04   -0.45405E-05 15528   0.893E-02    0.509E-02
DAV:  22    -0.528380490985E+03   -0.40352E-05   -0.72228E-05 16136   0.552E-02    0.211E-02
DAV:  23    -0.528380490320E+03    0.66440E-06   -0.11087E-05 11280   0.303E-02
   1 F= -.52838049E+03 E0= -.52838049E+03  d E =-.399720E-33  mag=    12.0001
```

```
  FREE ENERGIE OF THE ION-ELECTRON SYSTEM (eV)
  ---------------------------------------------------
  free  energy   TOTEN  =      -528.38049032 eV

  energy  without entropy=     -528.38049032  energy(sigma->0) =     -528.38049032
 POSITION                                       TOTAL-FORCE (eV/Angst)
 -----------------------------------------------------------------------------------
     -3.73642     -7.83515     -2.13452        -0.017777     -0.004905     -0.015247
     -6.02348     -7.83515      3.75459        -0.013292     -0.013213     -0.021705
     -8.76156     -3.94049      2.46058        -0.010253     -0.004732      0.000659
     -6.47450     -3.94049     -3.42853        -0.000241     -0.007212      0.011190
     -5.58878     -5.75282     -1.55856        -0.004785     -0.007558     -0.016306
     -7.87585     -5.75282      4.33055        -0.013571     -0.005954     -0.011246
     -1.34390     -3.87717     -0.83270         0.015600     -0.026615      0.010747
     -7.56775     -3.87717     -0.85537         0.016460     -0.015463      0.022748
    -10.51119     -1.89307      2.67678        -0.117501     -0.183376     -0.064322
     -4.28734     -1.89307      2.69945        -0.020415     -0.012842     -0.003803
    -11.05352     -7.89846      0.41596         0.003878      0.015225     -0.008729
     -4.82967     -7.89846      0.43863         0.001359      0.008032     -0.002006
     -6.85892     -2.16313      1.51322         0.023424      0.004177      0.017879
     -4.57186     -2.16313     -4.37590         0.183953     -0.166495      0.086378
     -1.39418     -0.01749     -0.46130        -0.004994      0.006541      0.011258
     -7.61803     -0.01749     -0.48398        -0.002279     -0.003920      0.004262
     -8.71128     -0.08080      2.08918         0.023328      0.033850      0.007614
     -6.42422     -0.08080     -3.79993         0.014362      0.029598      0.012450
     -8.00245     -1.79485      4.45777         0.022600     -0.008106      0.017443
     -5.71539     -1.79485     -1.43134         0.012923     -0.011641      0.018721
    -11.10380     -4.03877      0.78736         0.046718     -0.166136     -0.174642
     -4.87995     -4.03877      0.81003        -0.016909      0.012340     -0.023451
     -3.68614     -3.97546     -2.50592        -0.096608     -0.237227      0.241396
     -5.97320     -3.97546      3.38319        -0.001107     -0.009586      0.003529
     -4.44525     -6.12110     -4.50311         0.001915      0.026768     -0.009537
     -6.73231     -6.12110      1.38600        -0.014358      0.010399     -0.015674
     -3.14381     -2.06490     -0.24511        -0.017684      0.004782     -0.003462
     -9.36766     -2.06490     -0.26778        -0.009006     -0.001502     -0.002416
     -9.30389     -5.85105      0.19977        -0.001888      0.006414     -0.000749
     -3.08004     -5.85105      0.22244         0.011528     -0.007712     -0.000314
     -1.93651     -6.02287     -2.72212         0.010525      0.025768      0.003436
     -8.16036     -6.02287     -2.74479         0.016867      0.013803      0.005008
     -3.22103     -3.04806     -3.80666        -0.040304      0.878160     -0.081048
     -5.50809     -3.02806      2.08245         0.013736      0.025033      0.010524
     -4.36456     -0.92991     -0.86210         0.024047     -0.013397     -0.002710
    -10.58842     -0.92991     -0.88478         0.005320     -0.013388      0.020742
     -8.08314     -6.98604      0.81676        -0.014054     -0.008829      0.003643
     -1.85929     -6.98604      0.83943        -0.029569     -0.014913     -0.015056
     -9.22667     -4.88788      3.76132        -0.000318     -0.018331     -0.005018
     -6.93961     -4.88788     -2.12779        -0.025891     -0.011852     -0.022463
     -1.22603     -1.92054     -0.63419         0.016899     -0.033323      0.011990
     -7.44988     -1.92054     -0.65686         0.013695     -0.034501      0.003906
     -1.96839      0.00000     -2.95589        -0.013095     -0.043904     -0.011087
     -4.25546      0.00000      2.93322         0.000401     -0.002620     -0.001109
     -8.59341     -2.03743      2.28770        -0.038075      0.041397      0.017338
     -6.30635     -2.03743     -3.60142         0.030589      0.034381      0.005233
     -3.85429     -5.87852     -2.33304        -0.003852     -0.084590      0.003026
     -6.14135     -5.87852      3.55607         0.003424     -0.038168     -0.017815
    -11.22167     -5.99540      0.58885        -0.006537     -0.007353     -0.017765
     -4.99782     -5.99540      0.61152        -0.013209      0.034902     -0.001691
     -3.11193     -3.95797     -0.01134         0.003173      0.004573      0.017631
     -9.33578     -3.95797     -0.03401         0.030850      0.003220     -0.019382
 -----------------------------------------------------------------------------------
    total drift:                               -0.000188      0.001243      0.000176
```

## Frequencies at the wave vectors that the supercell holds, in THz

(0.500, 0.500, 0.000): 2.23 2.23 2.96 2.96 3.14 3.14 3.57 3.57 3.80 3.80 4.04 4.04 4.20 4.20 4.85 4.85 5.01 5.01 5.44 5.44 5.90 5.90 6.02 6.02 6.36 6.36 6.82 6.82 7.43 7.43 7.73 7.73 8.35 8.35 8.44 8.44 8.97 8.97 9.21 9.21 10.07 10.07 10.52 10.52 11.35 11.35 11.60 11.60 12.46 12.46 12.62 12.62 12.97 12.97 13.39 13.39 13.98 13.98 14.71 14.71 15.29 15.29 20.08 20.08 21.59 21.59 22.73 22.73 24.00 24.00 24.48 24.48 25.68 25.68 26.36 26.36 27.03 27.03
